# A search for the first reaction for S32: TlAgAs3AuO9

Its self-consistent runs, the preliminary ones and those for corrections included. Energies and band edges depend on the cutoff and k-points, and different programs and functionals share no zero
| Program | Functional | Cutoff (eV) | Cell | Å³/atom | k-points | Energy (eV) | Pressure (GPa) | Largest force (eV/Å) |
| --- | --- | --- | --- | --- | --- | --- | --- | --- |
| VASP | r2scan+rvv10 (spin) | 500 | Ag2As2O6 | 11.935 | 10 | −111.01856 |  | 0.0536 |
| VASP | r2scan+rvv10 | 600 | Ag2As2O6 | 11.796 | 10 | −111.06382 | −0.018 | 0.0088 |
| VASP | r2scan+rvv10 | 600 | Ag2As2O6 | 11.796 | 36 | −111.06503 | −0.004 | 0.0078 |
| VASP | r2scan+rvv10 | 600 | Ag2As2O6 | 11.796 | 35 | −111.06518 | −0.006 | 0.0077 |
| VASP | r2scan+rvv10 (spin) | 500 | As4O12Tl2 | 12.774 | 8 | −254.77823 |  | 0.0835 |
| VASP | r2scan+rvv10 | 600 | As4O12Tl2 | 12.585 | 8 | −254.80354 | −0.042 | 0.0147 |
| VASP | r2scan+rvv10 | 600 | As4O12Tl2 | 12.585 | 17 | −254.80524 | −0.008 | 0.0312 |
| VASP | r2scan+rvv10 | 600 | O1H2 | 650.000 | 1 | −15.06426 | −0.002 | 0.0012 |
| VASP | r2scan+rvv10 (spin) | 500 | H24O12 | 7.553 | 6 | −189.25167 |  | 0.1471 |
| VASP | r2scan+rvv10 | 600 | H24O12 | 7.623 | 6 | −189.36404 | 0.038 | 0.0118 |
| VASP | r2scan+rvv10 | 600 | H24O12 | 7.623 | 16 | −189.36405 | −0.232 | 0.0119 |
| VASP | r2scan+rvv10 (spin) | 500 | H24O12 | 7.799 | 6 | −189.14530 |  | 0.1302 |
| VASP | r2scan+rvv10 | 600 | H24O12 | 7.701 | 6 | −189.29033 | 0.054 | 0.0072 |
| VASP | r2scan+rvv10 | 600 | H24O12 | 7.701 | 18 | −189.29000 | −0.189 | 0.0077 |
| VASP | r2scan+rvv10 (spin) | 500 | H8O4 | 6.227 | 12 | −63.04217 |  | 0.1829 |
| VASP | r2scan+rvv10 | 600 | H8O4 | 6.064 | 12 | −63.09340 | 0.126 | 0.0226 |
| VASP | r2scan+rvv10 | 600 | H8O4 | 6.064 | 40 | −63.09294 | −0.169 | 0.0225 |
| VASP | r2scan+rvv10 (spin) | 500 | Tl2As2O8 | 11.697 | 8 | −194.09314 |  | 0.0616 |
| VASP | r2scan+rvv10 | 600 | Tl2As2O8 | 11.624 | 8 | −194.09151 | −0.000 | 0.0039 |
| VASP | r2scan+rvv10 | 600 | Tl2As2O8 | 11.624 | 26 | −194.09988 | 0.033 | 0.0048 |
| VASP | r2scan+rvv10 (spin) | 500 | As6H12O22Tl2 | 12.006 | 6 | −408.75724 |  | 0.2164 |
| VASP | r2scan+rvv10 | 600 | As6H12O22Tl2 | 11.489 | 4 | −408.91755 | 0.011 | 0.0124 |
| VASP | r2scan+rvv10 | 600 | As6H12O22Tl2 | 11.489 | 18 | −408.91791 | −0.070 | 0.0121 |
| VASP | r2scan+rvv10 (spin) | 500 | Ag1Au7 | 17.760 | 8 | −364.59059 |  | 0.0000 |
| VASP | r2scan+rvv10 | 600 | Ag1Au7 | 17.318 | 8 | −364.68703 | −0.033 | 0.0000 |
| VASP | r2scan+rvv10 (spin) | 500 | Ag1Au7 | 17.318 | 16 | −364.86104 |  | 0.0000 |
| VASP | r2scan+rvv10 | 500 | Ag1Au7 | 17.318 | 16 | −364.86104 |  | 0.0000 |
| VASP | r2scan+rvv10 | 600 | Ag1Au7 | 17.318 | 20 | −364.96499 | −0.861 | 0.0000 |
| VASP | r2scan+rvv10 (spin) | 500 | H5As3O10 | 10.502 | 16 | −138.96517 |  | 0.1201 |
| VASP | r2scan+rvv10 | 600 | H5As3O10 | 9.903 | 13 | −139.04401 | 0.015 | 0.0209 |
| VASP | r2scan+rvv10 | 600 | H5As3O10 | 9.903 | 71 | −139.04471 | −0.060 | 0.0215 |
| VASP | r2scan+rvv10 (spin) | 500 | Tl1Au3O6 | 14.588 | 14 | −239.27784 |  | 0.0894 |
| VASP | r2scan+rvv10 | 600 | Tl1Au3O6 | 14.119 | 10 | −239.34085 | −0.018 | 0.0250 |
| VASP | r2scan+rvv10 | 600 | Tl1Au3O6 | 14.120 | 12 | −239.34128 | 0.000 | 0.0027 |
| VASP | r2scan+rvv10 | 600 | Tl1Au3O6 | 14.120 | 46 | −239.34119 | −0.008 | 0.0040 |
| VASP | r2scan+rvv10 (spin) | 500 | As8H20O32Tl4 | 12.469 | 5 | −652.61202 |  | 0.1748 |
| VASP | r2scan+rvv10 | 600 | As8H20O32Tl4 | 11.956 | 4 | −652.77583 | −0.006 | 0.0190 |
| VASP | r2scan+rvv10 | 600 | As8H20O32Tl4 | 11.956 | 16 | −652.77514 | −0.124 | 0.0176 |
| VASP | r2scan+rvv10 (spin) | 500 | Tl4Ag6As6O24 | 13.986 | 6 | −587.37970 |  | 0.1364 |
| VASP | r2scan+rvv10 | 600 | Tl4Ag6As6O24 | 13.730 | 6 | −587.54746 | −0.076 | 0.0089 |
| VASP | r2scan+rvv10 | 600 | Tl4Ag6As6O24 | 13.730 | 24 | −587.54211 | −0.126 | 0.0381 |
| VASP | r2scan+rvv10 | 600 | Tl4Ag6As6O24 | 13.730 | 14 | −587.54271 | −0.105 | 0.0340 |
| VASP | r2scan+rvv10 (spin) | 500 | Tl4H12O12 | 9.844 | 6 | −348.25441 |  | 0.1279 |
| VASP | r2scan+rvv10 | 600 | Tl4H12O12 | 9.766 | 6 | −348.31060 | −0.013 | 0.0097 |
| VASP | r2scan+rvv10 | 600 | Tl4H12O12 | 9.766 | 16 | −348.31296 | −0.112 | 0.0099 |
